# A search under pressure: Cs16ScGaFeCoH28

DFT here is VASP in r²SCAN+rVV10.

P1 at 5 GPa, as DFT relaxed it:
P1; a 8.160, b 8.543, c 12.480, α 79.8, β 73.8, γ 89.5
Cs 0.253 0.018 0.496
Cs 0.105 0.934 0.868
Cs 0.248 0.511 0.478
Cs 0.401 0.603 0.132
Cs 0.416 0.640 0.685
Cs 0.080 0.388 0.911
Cs 0.083 0.818 0.304
Cs 0.418 0.110 0.126
Cs 0.763 0.516 0.472
Cs 0.594 0.421 0.890
Cs 0.745 0.005 0.499
Cs 0.887 0.086 0.138
Cs 0.917 0.243 0.685
Cs 0.573 0.908 0.888
Cs 0.580 0.305 0.309
Cs 0.910 0.628 0.120
Sc 0.918 0.710 0.700
Ga 0.426 0.212 0.694
Fe 0.081 0.310 0.298
Co 0.573 0.806 0.312
H 0.387 0.807 0.315
H 0.204 0.892 0.071
H 0.911 0.938 0.689
H 0.990 0.750 0.531
H 0.570 0.986 0.314
H 0.784 0.533 0.682
H 0.518 0.771 0.444
H 0.274 0.303 0.295
H 0.143 0.795 0.685
H 0.855 0.670 0.877
H 0.575 0.627 0.309
H 0.624 0.841 0.180
H 0.300 0.637 0.925
H 0.066 0.524 0.702
H 0.890 0.319 0.301
H 0.709 0.380 0.080
H 0.246 0.290 0.699
H 0.484 0.256 0.542
H 0.078 0.498 0.295
H 0.438 0.025 0.694
H 0.017 0.271 0.435
H 0.760 0.806 0.311
H 0.688 0.777 0.705
H 0.370 0.179 0.850
H 0.086 0.124 0.308
H 0.140 0.344 0.161
H 0.800 0.136 0.927
H 0.586 0.322 0.689
Cs has 6 to 11 H at 2.51–3.42 Å; Sc has 7 H at 1.93–2.09 Å; Ga has 5 H at 1.59–1.84 Å; Fe has 6 H at 1.55–1.62 Å; Co has 6 H at 1.51–1.56 Å.

VASP's OSZICAR for P1 at 5 GPa, and the stress from its OUTCAR, to which the script adds a correction for the finite basis (the Pulay stress):
       N       E                     dE             d eps       ncg     rms          rms(c)
DAV:   1     0.253770498263E+04    0.25377E+04   -0.97768E+04 10965   0.147E+03
DAV:   2    -0.200154604851E+03   -0.27379E+04   -0.25662E+04 12540   0.573E+02
DAV:   3    -0.636479335218E+03   -0.43632E+03   -0.42974E+03 14130   0.232E+02
DAV:   4    -0.662594812736E+03   -0.26115E+02   -0.25944E+02 12120   0.553E+01
DAV:   5    -0.664110106704E+03   -0.15153E+01   -0.15096E+01 13125   0.183E+01
DAV:   6    -0.664225298605E+03   -0.11519E+00   -0.11491E+00 10455   0.408E+00    0.592E+01
DAV:   7    -0.593658977509E+03    0.70566E+02   -0.14145E+02 12450   0.115E+02    0.415E+01
DAV:   8    -0.587471125414E+03    0.61879E+01   -0.24407E+01 13110   0.942E+01    0.307E+01
DAV:   9    -0.580402112783E+03    0.70690E+01   -0.26538E+01 12555   0.361E+01    0.193E+01
DAV:  10    -0.579506546053E+03    0.89557E+00   -0.88670E+00 12525   0.186E+01    0.130E+01
DAV:  11    -0.579930110290E+03   -0.42356E+00   -0.12108E+00 12840   0.659E+00    0.716E+00
DAV:  12    -0.580091796103E+03   -0.16169E+00   -0.94226E-01 12525   0.472E+00    0.367E+00
DAV:  13    -0.580074269121E+03    0.17527E-01   -0.16602E-01 12285   0.311E+00    0.196E+00
DAV:  14    -0.580033279828E+03    0.40989E-01   -0.12058E-01 12825   0.180E+00    0.119E+00
DAV:  15    -0.580033952548E+03   -0.67272E-03   -0.22911E-02 12105   0.467E-01    0.111E+00
DAV:  16    -0.580035176913E+03   -0.12244E-02   -0.13916E-02 13635   0.642E-01    0.833E-01
DAV:  17    -0.580037241915E+03   -0.20650E-02   -0.42429E-02 13020   0.103E+00    0.340E-01
DAV:  18    -0.580037605878E+03   -0.36396E-03   -0.24979E-03 12480   0.204E-01    0.310E-01
DAV:  19    -0.580039031240E+03   -0.14254E-02   -0.79268E-03 12255   0.367E-01    0.249E-01
DAV:  20    -0.580042233716E+03   -0.32025E-02   -0.73047E-02 12675   0.107E+00    0.301E-01
DAV:  21    -0.580043864091E+03   -0.16304E-02   -0.22129E-02 12705   0.576E-01    0.252E-01
DAV:  22    -0.580044450103E+03   -0.58601E-03   -0.28176E-03 12870   0.209E-01    0.161E-01
DAV:  23    -0.580044950837E+03   -0.50073E-03   -0.10529E-02 11640   0.422E-01    0.119E-01
DAV:  24    -0.580045232710E+03   -0.28187E-03   -0.89954E-03 12645   0.402E-01    0.790E-02
DAV:  25    -0.580045368846E+03   -0.13614E-03   -0.44079E-03 12465   0.266E-01    0.634E-02
DAV:  26    -0.580045429649E+03   -0.60803E-04   -0.20736E-04  9870   0.458E-02    0.606E-02
DAV:  27    -0.580045447107E+03   -0.17458E-04   -0.38188E-04 10035   0.980E-02    0.414E-02
DAV:  28    -0.580045461458E+03   -0.14351E-04   -0.13405E-04  9855   0.659E-02
   1 F= -.58004546E+03 E0= -.58004546E+03  d E =-.253431E-22  mag=     1.0003
  in kB      48.93906    49.21023    49.69294    -0.08914     0.08497     0.09329
  external pressure =       49.28 kB  Pullay stress =        0.00 kB

P2 at 5 GPa, as DFT relaxed it:
P1; a 8.174, b 8.539, c 12.506, α 79.2, β 74.9, γ 88.6
Cs 0.970 0.726 0.529
Cs 0.136 0.823 0.120
Cs 0.470 0.747 0.527
Cs 0.340 0.657 0.869
Cs 0.341 0.574 0.322
Cs 0.663 0.853 0.093
Cs 0.147 0.952 0.699
Cs 0.827 0.623 0.880
Cs 0.479 0.239 0.518
Cs 0.630 0.330 0.130
Cs 0.982 0.252 0.501
Cs 0.847 0.166 0.871
Cs 0.803 0.985 0.320
Cs 0.145 0.361 0.117
Cs 0.653 0.435 0.696
Cs 0.324 0.140 0.886
Sc 0.308 0.047 0.306
Ga 0.809 0.536 0.310
Fe 0.655 0.940 0.704
Co 0.159 0.445 0.698
H 0.152 0.626 0.698
H 0.024 0.862 0.927
H 0.085 0.127 0.301
H 0.233 0.998 0.474
H 0.972 0.442 0.698
H 0.514 0.124 0.328
H 0.211 0.478 0.567
H 0.653 0.755 0.702
H 0.165 0.855 0.324
H 0.375 0.078 0.131
H 0.343 0.447 0.698
H 0.112 0.412 0.829
H 0.431 0.617 0.080
H 0.470 0.872 0.302
H 0.661 0.125 0.703
H 0.537 0.370 0.926
H 0.676 0.676 0.306
H 0.741 0.506 0.462
H 0.465 0.964 0.699
H 0.998 0.576 0.312
H 0.712 0.976 0.568
H 0.166 0.266 0.698
H 0.297 0.276 0.304
H 0.865 0.573 0.154
H 0.839 0.910 0.711
H 0.608 0.913 0.841
H 0.932 0.115 0.081
H 0.769 0.351 0.316
Cs has 6 to 11 H at 2.51–3.33 Å; Sc has 7 H at 1.93–2.08 Å; Ga has 5 H at 1.60–1.84 Å; Fe has 6 H at 1.54–1.62 Å; Co has 6 H at 1.51–1.56 Å.

VASP's OSZICAR for P2 at 5 GPa, and the stress from its OUTCAR, to which the script adds a correction for the finite basis (the Pulay stress):
       N       E                     dE             d eps       ncg     rms          rms(c)
DAV:   1     0.252142062269E+04    0.25214E+04   -0.97853E+04 11025   0.147E+03
DAV:   2    -0.200690201617E+03   -0.27221E+04   -0.25523E+04 12600   0.570E+02
DAV:   3    -0.637493652112E+03   -0.43680E+03   -0.43016E+03 14205   0.232E+02
DAV:   4    -0.662779167373E+03   -0.25286E+02   -0.25118E+02 11985   0.538E+01
DAV:   5    -0.664281983665E+03   -0.15028E+01   -0.14977E+01 13680   0.190E+01
DAV:   6    -0.664365602001E+03   -0.83618E-01   -0.83455E-01 10065   0.317E+00    0.589E+01
DAV:   7    -0.593657981515E+03    0.70708E+02   -0.13752E+02 12510   0.115E+02    0.413E+01
DAV:   8    -0.587596431355E+03    0.60616E+01   -0.24035E+01 13185   0.906E+01    0.305E+01
DAV:   9    -0.580499456506E+03    0.70970E+01   -0.26531E+01 12270   0.374E+01    0.191E+01
DAV:  10    -0.579676499556E+03    0.82296E+00   -0.91460E+00 12555   0.191E+01    0.130E+01
DAV:  11    -0.580094062470E+03   -0.41756E+00   -0.10793E+00 12780   0.629E+00    0.734E+00
DAV:  12    -0.580245324098E+03   -0.15126E+00   -0.91181E-01 12645   0.498E+00    0.372E+00
DAV:  13    -0.580243823757E+03    0.15003E-02   -0.14830E-01 12405   0.322E+00    0.221E+00
DAV:  14    -0.580192529630E+03    0.51294E-01   -0.12282E-01 12570   0.173E+00    0.105E+00
DAV:  15    -0.580193497537E+03   -0.96791E-03   -0.29280E-02 12345   0.563E-01    0.941E-01
DAV:  16    -0.580193486788E+03    0.10749E-04   -0.41600E-03 13755   0.335E-01    0.923E-01
DAV:  17    -0.580193668407E+03   -0.18162E-03   -0.28142E-03 12630   0.274E-01    0.641E-01
DAV:  18    -0.580194036748E+03   -0.36834E-03   -0.11337E-02 12945   0.504E-01    0.174E-01
DAV:  19    -0.580194263311E+03   -0.22656E-03   -0.10269E-03 12450   0.104E-01    0.147E-01
DAV:  20    -0.580194575472E+03   -0.31216E-03   -0.11060E-03  9465   0.148E-01    0.132E-01
DAV:  21    -0.580195523841E+03   -0.94837E-03   -0.20156E-02 12390   0.566E-01    0.109E-01
DAV:  22    -0.580195964149E+03   -0.44031E-03   -0.66439E-03 12255   0.317E-01    0.976E-02
DAV:  23    -0.580196102183E+03   -0.13803E-03   -0.61410E-04 11655   0.929E-02    0.668E-02
DAV:  24    -0.580196188566E+03   -0.86383E-04   -0.10498E-03  9705   0.140E-01    0.545E-02
DAV:  25    -0.580196283117E+03   -0.94551E-04   -0.52389E-03 11940   0.289E-01    0.441E-02
DAV:  26    -0.580196337938E+03   -0.54821E-04   -0.38449E-04 11220   0.723E-02    0.368E-02
DAV:  27    -0.580196347757E+03   -0.98189E-05   -0.31086E-05  8490   0.319E-02
   1 F= -.58019635E+03 E0= -.58019635E+03  d E =-.299874E-25  mag=     0.9999
  in kB      46.19693    46.56112    47.08297    -0.07247     0.02638     0.08967
  external pressure =       46.61 kB  Pullay stress =        0.00 kB

P3 at 5 GPa, as DFT relaxed it:
P1; a 8.315, b 9.109, c 10.951, α 78.7, β 89.8, γ 90.0
Cs 0.765 0.131 0.117
Cs 0.277 0.882 0.881
Cs 0.225 0.006 0.517
Cs 0.779 0.009 0.518
Cs 0.505 0.287 0.328
Cs 0.727 0.881 0.885
Cs 0.503 0.719 0.625
Cs 0.243 0.131 0.117
Cs 0.237 0.550 0.124
Cs 0.717 0.428 0.851
Cs 0.780 0.474 0.515
Cs 0.228 0.473 0.515
Cs 0.004 0.806 0.284
Cs 0.285 0.429 0.851
Cs 0.000 0.177 0.770
Cs 0.777 0.547 0.122
Sc 0.506 0.799 0.281
Ga 0.002 0.698 0.707
Fe 0.498 0.186 0.703
Co 0.005 0.287 0.330
H 0.002 0.889 0.712
H 0.690 0.768 0.395
H 0.503 0.356 0.069
H 0.350 0.834 0.145
H 0.688 0.186 0.703
H 0.318 0.766 0.391
H 0.308 0.188 0.700
H 0.004 0.119 0.322
H 0.509 0.013 0.694
H 0.504 0.993 0.327
H 0.480 0.200 0.562
H 0.506 0.157 0.857
H 0.672 0.829 0.151
H 0.501 0.646 0.910
H 0.505 0.367 0.670
H 0.004 0.251 0.477
H 0.004 0.947 0.021
H 0.006 0.319 0.190
H 0.001 0.738 0.543
H 0.821 0.287 0.328
H 0.798 0.700 0.707
H 0.507 0.583 0.314
H 0.206 0.700 0.705
H 0.005 0.459 0.324
H 0.002 0.504 0.704
H 0.004 0.653 0.875
H 0.188 0.286 0.328
H 0.002 0.320 0.976
Cs has 6 to 11 H at 2.54–3.34 Å; Sc has 6 H at 1.93–1.96 Å; Ga has 6 H at 1.69–1.80 Å; Fe has 6 H at 1.53–1.65 Å; Co has 6 H at 1.50–1.58 Å.

VASP's OSZICAR for P3 at 5 GPa, and the stress from its OUTCAR, to which the script adds a correction for the finite basis (the Pulay stress):
       N       E                     dE             d eps       ncg     rms          rms(c)
DAV:   1     0.256335695950E+04    0.25634E+04   -0.97432E+04 10905   0.147E+03
DAV:   2    -0.196525361964E+03   -0.27599E+04   -0.25908E+04 12540   0.580E+02
DAV:   3    -0.634927869938E+03   -0.43840E+03   -0.43177E+03 14115   0.234E+02
DAV:   4    -0.661441485487E+03   -0.26514E+02   -0.26357E+02 11955   0.559E+01
DAV:   5    -0.663002591595E+03   -0.15611E+01   -0.15541E+01 13065   0.182E+01
DAV:   6    -0.663105467887E+03   -0.10288E+00   -0.10262E+00 10320   0.393E+00    0.577E+01
DAV:   7    -0.592043698432E+03    0.71062E+02   -0.11519E+02 12600   0.115E+02    0.403E+01
DAV:   8    -0.586773874736E+03    0.52698E+01   -0.21134E+01 13305   0.769E+01    0.300E+01
DAV:   9    -0.579388376534E+03    0.73855E+01   -0.25584E+01 12390   0.348E+01    0.180E+01
DAV:  10    -0.579187175281E+03    0.20120E+00   -0.83417E+00 12660   0.184E+01    0.124E+01
DAV:  11    -0.579547674031E+03   -0.36050E+00   -0.97814E-01 13185   0.539E+00    0.646E+00
DAV:  12    -0.579701820421E+03   -0.15415E+00   -0.71796E-01 12000   0.358E+00    0.319E+00
DAV:  13    -0.579658593776E+03    0.43227E-01   -0.15975E-01 12600   0.237E+00    0.116E+00
DAV:  14    -0.579651401090E+03    0.71927E-02   -0.60055E-02 13020   0.116E+00    0.116E+00
DAV:  15    -0.579650970460E+03    0.43063E-03   -0.48416E-03 11805   0.225E-01    0.115E+00
DAV:  16    -0.579650588013E+03    0.38245E-03   -0.30435E-03 13215   0.320E-01    0.101E+00
DAV:  17    -0.579649787036E+03    0.80098E-03   -0.96663E-03 12450   0.556E-01    0.371E-01
DAV:  18    -0.579649977974E+03   -0.19094E-03   -0.11483E-03 13290   0.149E-01    0.230E-01
DAV:  19    -0.579650109445E+03   -0.13147E-03   -0.30572E-04 10980   0.820E-02    0.195E-01
DAV:  20    -0.579650399455E+03   -0.29001E-03   -0.21497E-03 12570   0.220E-01    0.909E-02
DAV:  21    -0.579650539835E+03   -0.14038E-03   -0.10200E-03 12300   0.142E-01    0.726E-02
DAV:  22    -0.579650679800E+03   -0.13996E-03   -0.99071E-04 10230   0.139E-01    0.688E-02
DAV:  23    -0.579650907324E+03   -0.22752E-03   -0.30810E-03 10245   0.249E-01    0.596E-02
DAV:  24    -0.579650927158E+03   -0.19833E-04   -0.74851E-03 12000   0.400E-01    0.100E-01
DAV:  25    -0.579650989768E+03   -0.62610E-04   -0.29611E-04  9450   0.460E-02    0.821E-02
DAV:  26    -0.579650994234E+03   -0.44662E-05   -0.30543E-05  7455   0.378E-02
   1 F= -.57965099E+03 E0= -.57965099E+03  d E =-.183116E-83  mag=     1.0009
  in kB      49.35705    49.57981    49.88909     0.14538    -0.01401     0.05670
  external pressure =       49.61 kB  Pullay stress =        0.00 kB

CsGaH4 at 5 GPa, as DFT relaxed it:
P212121; a 6.415, b 7.171, c 7.212, α 90.0, β 90.0, γ 90.0
Cs 4a 0.783 0.590 0.632
Ga 4a 0.726 0.085 0.628
H 4a 0.132 0.297 0.537
H 4a 0.440 0.433 0.814
H 4a 0.225 0.715 0.702
H 4a 0.930 0.976 0.577
Cs has 12 H at 2.76–3.18 Å; Ga has 4 H at 1.56–1.58 Å.

VASP's OSZICAR for CsGaH4 at 5 GPa, and the stress from its OUTCAR, to which the script adds a correction for the finite basis (the Pulay stress):
       N       E                     dE             d eps       ncg     rms          rms(c)
DAV:   1    -0.209036296651E+03   -0.20904E+03   -0.30532E+00  2910   0.843E+00    0.663E+00
DAV:   2    -0.209019403535E+03    0.16893E-01   -0.27390E-01  3600   0.387E+00    0.527E+00
DAV:   3    -0.209026207438E+03   -0.68039E-02   -0.46592E-02  3825   0.103E+00    0.159E+00
DAV:   4    -0.209024912407E+03    0.12950E-02   -0.10528E-02  2880   0.858E-01    0.370E-01
DAV:   5    -0.209025083632E+03   -0.17123E-03   -0.83339E-04  3300   0.213E-01    0.467E-01
DAV:   6    -0.209024857404E+03    0.22623E-03   -0.23543E-04  2955   0.432E-02    0.391E-01
DAV:   7    -0.209024933736E+03   -0.76332E-04   -0.21237E-05  2655   0.226E-02    0.490E-02
DAV:   8    -0.209024928195E+03    0.55413E-05   -0.90121E-06  2355   0.964E-03
   1 F= -.20902493E+03 E0= -.20902493E+03  d E =-.140899E-17
  in kB      45.23281    45.70866    45.19989     0.00000     0.00000     0.00000
  external pressure =       45.38 kB  Pullay stress =        0.00 kB

Cs3FeH6 at 5 GPa, as DFT relaxed it:
R-3m; a 6.023, b 6.023, c 14.644, α 90.0, β 90.0, γ 120.0
Cs 6c 0.333 0.667 0.918
Cs 3a 0.000 0.000 0.000
Fe 3b 0.333 0.667 0.167
H 18h 0.460 0.921 0.226
Cs has 6 or 12 H at 2.67–3.08 Å; Fe has 6 H at 1.58 Å.

VASP's OSZICAR for Cs3FeH6 at 5 GPa, and the stress from its OUTCAR, to which the script adds a correction for the finite basis (the Pulay stress):
       N       E                     dE             d eps       ncg     rms          rms(c)
DAV:   1     0.461873369977E+03    0.46187E+03   -0.24199E+04  4840   0.167E+03
DAV:   2    -0.673737556629E+02   -0.52925E+03   -0.49243E+03  5296   0.584E+02
DAV:   3    -0.131904611112E+03   -0.64531E+02   -0.63602E+02  5936   0.200E+02
DAV:   4    -0.134926312393E+03   -0.30217E+01   -0.30041E+01  5176   0.372E+01
DAV:   5    -0.135054196046E+03   -0.12788E+00   -0.12759E+00  4952   0.831E+00
DAV:   6    -0.135063937703E+03   -0.97417E-02   -0.97326E-02  4872   0.259E+00    0.398E+01
DAV:   7    -0.117660496946E+03    0.17403E+02   -0.32902E+01  4736   0.163E+02    0.241E+01
DAV:   8    -0.117341776501E+03    0.31872E+00   -0.41334E+00  5472   0.601E+01    0.199E+01
DAV:   9    -0.116098730851E+03    0.12430E+01   -0.36170E+00  5336   0.318E+01    0.918E+00
DAV:  10    -0.116126217067E+03   -0.27486E-01   -0.14905E+00  4752   0.163E+01    0.595E+00
DAV:  11    -0.116249268076E+03   -0.12305E+00   -0.21090E-01  5296   0.476E+00    0.302E+00
DAV:  12    -0.116279831231E+03   -0.30563E-01   -0.52065E-02  4832   0.154E+00    0.182E+00
DAV:  13    -0.116282076898E+03   -0.22457E-02   -0.22099E-02  5056   0.278E+00    0.450E-01
DAV:  14    -0.116282756142E+03   -0.67924E-03   -0.36599E-03  4592   0.644E-01    0.262E-01
DAV:  15    -0.116282387017E+03    0.36913E-03   -0.10390E-03  5056   0.417E-01    0.133E-01
DAV:  16    -0.116282361375E+03    0.25642E-04   -0.35337E-04  4360   0.211E-01    0.658E-02
DAV:  17    -0.116282358398E+03    0.29771E-05   -0.26586E-05  4784   0.692E-02
   1 F= -.11628236E+03 E0= -.11628236E+03  d E =-.213978E-20  mag=     1.0000
  in kB      44.99276    44.99276    44.79940    -0.00000    -0.00000     0.00000
  external pressure =       44.93 kB  Pullay stress =        0.00 kB

ScH3 at 5 GPa, as DFT relaxed it:
P63cm; a 5.701, b 5.701, c 5.991, α 90.0, β 90.0, γ 120.0
Sc 6c 0.330 0.330 0.250
H 6c 0.698 0.698 0.410
H 6c 0.644 0.644 0.090
H 2a 0.000 0.000 0.185
H 4b 0.333 0.667 0.294
Sc has 10 H at 1.92–2.18 Å.

VASP's OSZICAR for ScH3 at 5 GPa, and the stress from its OUTCAR, to which the script adds a correction for the finite basis (the Pulay stress):
       N       E                     dE             d eps       ncg     rms          rms(c)
DAV:   1    -0.157852916647E+03   -0.15785E+03   -0.22878E+00  3615   0.130E+01    0.167E+00
DAV:   2    -0.157797032265E+03    0.55884E-01   -0.14057E-01  4080   0.423E+00    0.613E-01
DAV:   3    -0.157796029255E+03    0.10030E-02   -0.37247E-02  4005   0.136E+00    0.239E-01
DAV:   4    -0.157796736841E+03   -0.70759E-03   -0.28707E-03  4065   0.670E-01    0.114E-01
DAV:   5    -0.157796694783E+03    0.42059E-04   -0.48896E-04  4050   0.231E-01    0.161E-02
DAV:   6    -0.157796701192E+03   -0.64092E-05   -0.11052E-04  3660   0.693E-02    0.175E-02
DAV:   7    -0.157796697097E+03    0.40946E-05   -0.21565E-05  3495   0.652E-02
   1 F= -.15779670E+03 E0= -.15779609E+03  d E =-.121500E-02
  in kB      38.82874    38.82874    29.70790     0.00000     0.00000     0.00000
  external pressure =       35.79 kB  Pullay stress =        0.00 kB

Cs3CoH6 at 5 GPa, as DFT relaxed it:
Fm-3m; a 8.440, b 8.440, c 8.440, α 90.0, β 90.0, γ 90.0
Cs 8c 0.250 0.750 0.750
Cs 4a 0.000 0.000 0.000
Co 4b 0.500 0.000 0.000
H 24e 0.500 0.182 0.000
Cs has 6 or 12 H at 2.68–3.04 Å; Co has 6 H at 1.54 Å.

VASP's OSZICAR for Cs3CoH6 at 5 GPa, and the stress from its OUTCAR, to which the script adds a correction for the finite basis (the Pulay stress):
       N       E                     dE             d eps       ncg     rms          rms(c)
DAV:   1    -0.121162561780E+03   -0.12116E+03   -0.17806E+01  1320   0.116E+02    0.208E+01
DAV:   2    -0.136784596831E+03   -0.15622E+02   -0.10248E+02  1280   0.334E+02    0.581E+01
DAV:   3    -0.115923235997E+03    0.20861E+02   -0.81100E+01  1368   0.140E+02    0.801E+00
DAV:   4    -0.116320524307E+03   -0.39729E+00   -0.35598E+00  1432   0.137E+01    0.585E+00
DAV:   5    -0.116067041556E+03    0.25348E+00   -0.11697E-01  1360   0.364E+00    0.411E+00
DAV:   6    -0.115858383431E+03    0.20866E+00   -0.18723E-01  1408   0.645E+00    0.138E+00
DAV:   7    -0.115867359379E+03   -0.89759E-02   -0.34643E-02  1056   0.123E+00    0.120E+00
DAV:   8    -0.115856525455E+03    0.10834E-01   -0.84066E-03  1352   0.113E+00    0.890E-01
DAV:   9    -0.115849104413E+03    0.74210E-02   -0.31060E-02  1328   0.236E+00    0.165E-01
DAV:  10    -0.115848702152E+03    0.40226E-03   -0.56206E-03  1152   0.498E-01    0.122E-01
DAV:  11    -0.115848617660E+03    0.84491E-04   -0.48012E-04  1480   0.262E-01    0.452E-02
DAV:  12    -0.115848635215E+03   -0.17555E-04   -0.68831E-05  1152   0.736E-02    0.180E-02
DAV:  13    -0.115848633296E+03    0.19192E-05   -0.34165E-06   800   0.305E-02
   1 F= -.11584863E+03 E0= -.11584863E+03  d E =-.396420E-14
  in kB      40.86798    40.86798    40.86798     0.00000     0.00000     0.00000
  external pressure =       40.87 kB  Pullay stress =        0.00 kB

CsH at 5 GPa, as DFT relaxed it:
Pm-3m; a 3.524, b 3.524, c 3.524, α 90.0, β 90.0, γ 90.0
Cs 1a 0.000 0.000 0.000
H 1b 0.500 0.500 0.500
Cs has 8 H at 3.05 Å.

VASP's OSZICAR for CsH at 5 GPa, and the stress from its OUTCAR, to which the script adds a correction for the finite basis (the Pulay stress):
       N       E                     dE             d eps       ncg     rms          rms(c)
DAV:   1    -0.301314278257E+02   -0.30131E+02   -0.32326E-01  1280   0.170E+00    0.150E+00
DAV:   2    -0.301316114400E+02   -0.18361E-03   -0.37413E-03  1696   0.229E-01    0.860E-01
DAV:   3    -0.301316612784E+02   -0.49838E-04   -0.12722E-03  1312   0.785E-02    0.202E-01
DAV:   4    -0.301316948520E+02   -0.33574E-04   -0.65658E-05  1456   0.262E-02    0.718E-02
DAV:   5    -0.301316997812E+02   -0.49292E-05   -0.53372E-06  1680   0.520E-03    0.176E-02
DAV:   6    -0.301316993351E+02    0.44609E-06   -0.93621E-07  1504   0.204E-03
   1 F= -.30131699E+02 E0= -.30131699E+02  d E =-.238014E-12
  in kB      48.78559    48.78559    48.78559    -0.00000    -0.00000    -0.00000
  external pressure =       48.79 kB  Pullay stress =        0.00 kB
